# Inelastic neutron scattering: NaCr3Cl8O, polymorph F3-1

The nominal charges in NaCr3Cl8O are Na +1, Cr +3, Cl -1 and O -2.

Inelastic neutron scattering of polymorph F3-1: peaks of a powder's coherent one-phonon spectrum at 20 K, from the learned potential's phonons, averaged over Q from 2 to 10 1/Å
A peak is a bin, 1.06 meV wide, that stands over three combined standard errors above the dip between it and any higher one. The search starts after the first bin that lies wholly above 0.1 THz, and at most the ten highest are listed.
| Energy (meV) | THz | S (fm² per meV and atom) | Standard error of S over ten batches of directions |
| --- | --- | --- | --- |
| 6.9 | 1.67 | 0.3443 | ±0.0176 |
| 14.3 | 3.46 | 0.3009 | ±0.0057 |
| 17.5 | 4.23 | 0.3058 | ±0.0053 |
| 21.7 | 5.26 | 0.1587 | ±0.0028 |
| 24.9 | 6.03 | 0.0795 | ±0.0023 |
| 31.3 | 7.57 | 0.2220 | ±0.0019 |
| 34.5 | 8.33 | 0.2072 | ±0.0032 |
| 37.7 | 9.10 | 0.1167 | ±0.0024 |
| 40.8 | 9.87 | 0.0436 | ±0.0006 |
| 74.8 | 18.08 | 0.0389 | ±0.0012 |

Limits and warnings
The bars cover the sampling alone. Incoherent scattering, absorption, scattering by several phonons and the modes' widths are left out, as is which Q and E an instrument can reach.
For these phonons DFT's structure of F3-1 was relaxed afresh in the learned potential, which changed it by −0.5% in volume and up to 0.38 Å in an atom's place. The phonons are those of the result, which can differ from the search's structure too.
With the force constants interpolated between the supercell's own wave vectors, F3-1 has imaginary modes down to 0.20i THz, which are left out of any sum that meets them. At q = (0, −1/5, 1/10) in the conventional cell's reciprocal axes, interpolation gives 0.20i THz, and a supercell that holds that wave vector gives 0.31 THz. So that mode is an artefact of the interpolation.
For Na in F3-1 56% of the rms force isn't harmonic at 600 K, so that element's motion is rough from there.
No separate long-range electric term is added to the phonons, so the splitting of longitudinal from transverse optical modes is missing at Γ and rough near it.
The potential has no spins, and magnetic scattering is left out.

Wall time and hardware
The phonons, the pair distributions and the neutron spectra together, in the learned potential, for F3-1 (26 atoms in the cell): 10 s on one H100 and 20 CPU cores, both shared with up to five other calculations.
